# Inelastic neutron scattering: V2CrGeF20, polymorph F2-16

The nominal charges in V2CrGeF20 are V +5, Cr +6, Ge +4 and F -1.

Inelastic neutron scattering of polymorph F2-16: peaks of a powder's coherent one-phonon spectrum at 20 K, from the learned potential's phonons, averaged over Q from 2 to 10 1/Å
A peak is a bin, 1.29 meV wide, that stands over three combined standard errors above the dip between it and any higher one. The search starts after the first bin that lies wholly above 0.1 THz, and at most the ten highest are listed.
| Energy (meV) | THz | S (fm² per meV and atom) | Standard error of S over ten batches of directions |
| --- | --- | --- | --- |
| 4.5 | 1.09 | 0.2851 | ±0.0049 |
| 7.1 | 1.72 | 0.2556 | ±0.0027 |
| 11.0 | 2.65 | 0.1739 | ±0.0020 |
| 14.8 | 3.59 | 0.0677 | ±0.0012 |
| 17.4 | 4.21 | 0.1104 | ±0.0008 |
| 21.3 | 5.15 | 0.0957 | ±0.0013 |
| 31.6 | 7.65 | 0.0427 | ±0.0005 |
| 34.2 | 8.27 | 0.0452 | ±0.0007 |
| 38.1 | 9.21 | 0.0598 | ±0.0004 |
| 49.7 | 12.02 | 0.0321 | ±0.0007 |

Limits and warnings
The bars cover the sampling alone. Incoherent scattering, absorption, scattering by several phonons and the modes' widths are left out, as is which Q and E an instrument can reach.
With the force constants interpolated between the supercell's own wave vectors, F2-16 has imaginary modes down to 0.30i THz, which are left out of any sum that meets them. At q = (0, 0, 1/6) in the conventional cell's reciprocal axes, interpolation gives 0.30i THz, and a supercell that holds that wave vector gives 0.22 THz. So that mode is an artefact of the interpolation.
In F2-16 42% of the rms force at 300 K isn't harmonic, so its values at that temperature and above are rough.
No separate long-range electric term is added to the phonons, so the splitting of longitudinal from transverse optical modes is missing at Γ and rough near it.
The potential has no spins, and magnetic scattering is left out.

Wall time and hardware
The phonons, the pair distributions and the neutron spectra together, in the learned potential, for F2-16 (48 atoms in the cell): 96 s on one H100 and 20 CPU cores, both shared with up to five other calculations.
